# HSE06 under pressure for S2: Sr3V5F26

Its self-consistent runs, the preliminary ones and those for corrections included. Energies and band edges depend on the cutoff and k-points, and different programs and functionals share no zero. A gap that is reported also takes in k-points off these meshes
| Program | Functional | Cutoff (eV) | Cell | Å³/atom | k-points | Energy (eV) | Band edges on its mesh (eV) | Pressure (GPa) | Largest force (eV/Å) |
| --- | --- | --- | --- | --- | --- | --- | --- | --- | --- |
| Our DFT code | r2scan+rvv10 (spin) | 500 | Sr3V5F26 | 13.447 | 50 | −46328.81734 | 4.3536 4.9018 | 0.056 | 0.0022 |
| Our DFT code | r2scan+rvv10 (spin) | 500 | Sr3V5F26 | 13.582 | 50 | −46328.81055 | 4.2445 4.7953 | −0.279 | 0.0020 |
| Our DFT code | r2scan+rvv10 (spin) | 500 | Sr3V5F26 | 13.582 | 50 | −46328.80672 | 4.2471 4.7925 | −0.434 | 0.0005 |
| Our DFT code | r2scan+rvv10 (spin) | 500 | Sr3V5F26 | 13.582 | 50 | −46328.80827 | 4.2324 4.7969 | −0.401 | 0.0016 |
| Our DFT code | r2scan+rvv10 (spin) | 500 | Sr3V5F26 | 13.447 | 50 | −46328.81012 | 4.3380 4.9084 | 0.009 | 0.0008 |
| Our DFT code | r2scan+rvv10 (spin) | 500 | Sr3V5F26 | 13.447 | 50 | −46328.81250 | 4.3598 4.8890 | 0.131 | 0.0018 |
| Our DFT code | r2scan+rvv10 (spin) | 500 | Sr3V5F26 | 13.447 | 50 | −46328.81037 | 4.3631 4.8965 | 0.059 | 0.0018 |
| Our DFT code | r2scan+rvv10 (spin) | 500 | Sr3V5F26 | 13.180 | 50 | −46328.79238 | 4.5800 5.1264 | 0.878 | 0.0011 |
| Our DFT code | r2scan+rvv10 (spin) | 500 | Sr3V5F26 | 13.718 | 50 | −46328.79864 | 4.1381 4.6805 | −0.657 | 0.0009 |
| Our DFT code | r2scan+rvv10 (spin) | 500 | Sr3V5F26 | 13.180 | 50 | −46328.79243 | 4.5805 5.1261 | 0.877 | 0.0010 |
| Our DFT code | r2scan+rvv10 (spin) | 500 | Sr3V5F26 | 13.718 | 50 | −46328.79861 | 4.1377 4.6808 | −0.657 | 0.0012 |
| Our DFT code | hse06 (spin) | 500 | Sr3V5F26 | 13.447 | 8 | −46246.40558 | 2.5171 5.5423 |  |  |
| Our DFT code | r2scan+rvv10 (spin) | 500 | Sr3V5F26 | 13.180 | 50 | −46328.79243 | 4.5804 5.1262 |  |  |
| Our DFT code | r2scan+rvv10 (spin) | 500 | Sr3V5F26 | 13.447 | 50 | −46328.81734 | 4.3536 4.9018 |  |  |
| Our DFT code | r2scan+rvv10 (spin) | 500 | Sr3V5F26 | 13.718 | 50 | −46328.79861 | 4.1376 4.6808 |  |  |
| Our DFT code | hse06 (spin) | 500 | Sr3V5F26 | 13.180 | 8 | −46246.24474 | 2.7508 5.7646 |  |  |
| Our DFT code | hse06 (spin) | 500 | Sr3V5F26 | 13.447 | 8 | −46246.41113 | 2.5209 5.5391 |  |  |
| Our DFT code | hse06 (spin) | 500 | Sr3V5F26 | 13.718 | 8 | −46246.53281 | 2.3042 5.3176 |  |  |
